# Excerpts of the magnetic runs: Tb2H5Cl (part 2 of 3)

These runs are our DFT code's, and start from VASP's structure. Unless another functional is named they are based on r²SCAN, with a Hubbard U where the polymorph has one.

The nominal charges in Tb2H5Cl are Tb +3, H -1 and Cl -1.

Our DFT code, HSE06, polymorph S11, a rival (ududuudddudududu in 100/010/001), run in supercell 200/010/001
Crystal: 128 atoms, lattice volume = 1546.490 Å³
Magnetization: 0.0038 μB (400.0019 up, 399.9981 down)
Absolute magnetization: 194.4876 μB (∫|ρ↑−ρ↓|, with the PAW one-centre terms)
E sigma→0 (E₀):  -336934.694318 eV




The lowest order after its own relaxation in r²SCAN+U+D4, polymorph S11. A supercell has its own k-mesh, so this energy doesn't compare with the primitive cell's
state         atoms  volume (Å³ an atom)  space group  E (eV)         gap (eV)  moments (μB)
lowest order  128    12.078               R3m          -337367.76038  0.08      Tb |m| 5.88 to 5.89



Our DFT code, the run with spin–orbit coupling, polymorph S11. Fully relativistic potentials give this energy a zero of its own.
  R²SCAN+U gives a shell that isn't half full too little orbital moment, in an f shell by several times, so its orbital and total
  moments here are unreliable
Magnetization: |M| = 0.0000 μB,  M = (-0.0000, -0.0000, +0.0000) μB
E sigma→0 (E₀):  -336713.804246 eV
Magnetization: |M| = 0.0000 μB,  M = (+0.0000, -0.0000, -0.0000) μB
E sigma→0 (E₀):  -336713.805237 eV
--- Hubbard shell moments (per corrected site; Tr N in electrons; μ in μ_B) ---
  shell 0 (Tb): Tr N=8.0140  μ_S=(+5.8839, -0.0000, +0.0000)  μ_L=(+0.4028, +0.0000, +0.0000)  μ=(+6.2867, +0.0000, +0.0000)
  shell 1 (Tb): Tr N=8.0155  μ_S=(-5.8824, -0.0001, -0.0000)  μ_L=(-0.4152, -0.0013, -0.0001)  μ=(-6.2977, -0.0014, -0.0001)
  shell 2 (Tb): Tr N=8.0206  μ_S=(-5.8786, -0.0003, +0.0002)  μ_L=(-0.4096, -0.0052, +0.0037)  μ=(-6.2882, -0.0055, +0.0039)
  shell 3 (Tb): Tr N=8.0811  μ_S=(+2.0079, +0.0016, -0.0024)  μ_L=(+0.1821, +0.0307, -0.0370)  μ=(+2.1900, +0.0324, -0.0394)
  shell 4 (Tb): Tr N=8.0151  μ_S=(-5.8827, +0.0001, +0.0001)  μ_L=(-0.4147, +0.0008, +0.0006)  μ=(-6.2974, +0.0009, +0.0007)
  (the other shells' lines are left out)

On the structure relaxed in HSE06+D4, polymorph S11 (128 atoms, R3m, 11.865 Å³ an atom). The gaps are between the points of a coarse k-mesh, and so are upper limits
method and order          E (eV)         gap (eV)  net moment (μB)  moments (μB)
HSE06+D4, lowest order    -336952.77375  0.252     4.0              Tb |m| 1.98 to 5.88
HSE06+D4, parallel spins  -336956.78663  0.031     192.0            Tb |m| 5.86 to 5.87
runs in which an ion fell to a lower spin than it had in that relaxation, so that their energies don't compare spin orders: the first row
before its relaxations r²SCAN+U gave this order next to no gap, so these gaps come from the relaxations, from the exact exchange or from the coarse mesh

The lowest order's own cell after that relaxation, and its moments over 0.3 μB, polymorph S11
a =   1.8329  -3.1786  -0.0001  (Å; length 3.669)
b =  -5.5108  -3.1854  -0.0012  (Å; length 6.365)
c =  -1.8595   1.0544 -65.0282  (Å; length 65.063)
element  fractional position   moment (μB)
Tb       0.9573 0.0540 0.9267  +5.87
Tb       0.9030 0.4021 0.8257  +5.87
Tb       0.8780 0.0772 0.7761  -5.87
Tb       0.9833 0.3783 0.9765  +5.87
Tb       0.8299 0.0943 0.6761  +5.87
Tb       0.7817 0.1121 0.5754  -5.87
Tb       0.2561 0.2878 0.5257  -5.87
Tb       0.8542 0.4187 0.7258  -5.87
Tb       0.2069 0.3051 0.4258  +5.87
Tb       0.1594 0.3201 0.3251  -5.87
Tb       0.6348 0.4962 0.2754  +5.87
Tb       0.7319 0.1298 0.4755  -5.87
Tb       0.0845 0.0125 0.1774  +5.86
Tb       0.0328 0.3615 0.0764  +5.87
Tb       0.0081 0.0360 0.0267  +5.87
Tb       0.1100 0.3377 0.2255  -5.87
Tb       0.4573 0.5541 0.9267  -5.87
Tb       0.4038 0.9024 0.8257  -5.87
Tb       0.3780 0.5774 0.7760  +5.87
Tb       0.4833 0.8783 0.9765  -5.87
Tb       0.3299 0.5943 0.6761  -5.87
Tb       0.2817 0.6121 0.5754  +5.87
Tb       0.7561 0.7877 0.5257  +5.87
Tb       0.3542 0.9187 0.7258  +5.87
Tb       0.7069 0.8051 0.4258  -5.87
Tb       0.6594 0.8201 0.3251  +5.87
Tb       0.1348 0.9962 0.2754  -5.87
Tb       0.2319 0.6298 0.4755  +5.87
Tb       0.5845 0.5125 0.1774  -5.86
Tb       0.5328 0.8615 0.0764  -5.87
Tb       0.5081 0.5361 0.0267  -5.87
Tb       0.6100 0.8377 0.2255  +5.87

Starting structure, polymorph S12, as r²SCAN+rVV10 relaxed it
atoms  volume (Å³ an atom)
64     12.012

Our DFT code, linear response in r²SCAN+U, polymorph S12, in a first state, with U in = Tb 4.0 eV, cell repeated 1×1×1
Crystal: 64 atoms, lattice volume = 768.763 Å³
Tb (atom 48 and its equivalents): n₀ = 8.0117, χ₀ = -0.0190 eV⁻¹, χ = -0.0190 eV⁻¹, U = -0.043 eV
Tb (atom 49 and its equivalents): n₀ = 8.0118, χ₀ = -0.0191 eV⁻¹, χ = -0.0191 eV⁻¹, U = -0.031 eV
Tb (atom 50 and its equivalents): n₀ = 8.0165, χ₀ = -0.0234 eV⁻¹, χ = -0.0232 eV⁻¹, U = 0.410 eV
Tb (atom 51 and its equivalents): n₀ = 8.0147, χ₀ = -0.0224 eV⁻¹, χ = -0.0222 eV⁻¹, U = 0.285 eV
Tb (atom 52 and its equivalents): n₀ = 8.0188, χ₀ = -0.0229 eV⁻¹, χ = -0.0229 eV⁻¹, U = 0.045 eV
Tb (atom 53 and its equivalents): n₀ = 8.0117, χ₀ = -0.0190 eV⁻¹, χ = -0.0190 eV⁻¹, U = -0.046 eV
Tb (atom 54 and its equivalents): n₀ = 8.0147, χ₀ = -0.0223 eV⁻¹, χ = -0.0222 eV⁻¹, U = 0.270 eV
Tb (atom 55 and its equivalents): n₀ = 8.0145, χ₀ = -0.0216 eV⁻¹, χ = -0.0216 eV⁻¹, U = 0.158 eV
(the other sites' lines are left out, though they count in each element's mean)

Mean energy of the shell's filled levels (eV), polymorph S12, and the U at which r²SCAN+U meets HSE06: U in + (HSE06 − at U in) / (at U in + 1 − at U in)
element  measured from                      HSE06   at U in  at U in + 1  U (eV)
Tb       the mean of the filled H s levels  -2.717  -2.884   -3.441       3.7

Our DFT code, linear response in r²SCAN+U, polymorph S12, in the lowest state of the search below, with U in = Tb 3.7 eV, cell repeated 1×1×1
Crystal: 64 atoms, lattice volume = 768.763 Å³
The response gave no U.

Mean energy of the shell's filled levels (eV), polymorph S12, and the U at which r²SCAN+U meets HSE06: U in + (HSE06 − at U in) / (at U in + 1 − at U in)
element  measured from                      HSE06   at U in  at U in + 1  U (eV)
Tb       the mean of the filled H s levels  -2.717  -2.711   -3.274       3.71

U by element, polymorph S12. The U used comes from the state before the last search, as the mean over that element's sites, and the last column is how far it moves when recalculated in that search's lowest state
element  U used (eV)  from              change (eV)
Tb       3.7          matched to HSE06  0.01

Occupation-matrix control in r²SCAN+U, polymorph S12, Tb with 8 electrons: 10 of 10 starts converged (its two orbital bases give 11 distinct high-spin fillings), and the lowest 10 are listed.
  
start                                                       above lowest (eV an ion)  gap (eV)  moments (μB)
↑ x3 y3 z3 x(y2-z2) y(z2-x2) z(x2-y2) xyz, ↓ x3             0.0000                    0.10      Tb |m| 5.87 to 5.89
↑ z3 xz2 yz2 z(x2-y2) xyz x(x2-3y2) y(3x2-y2), ↓ yz2        0.0005                    0.09      Tb |m| 5.87 to 5.88
↑ z3 xz2 yz2 z(x2-y2) xyz x(x2-3y2) y(3x2-y2), ↓ x(x2-3y2)  0.0005                    0.09      Tb |m| 5.87 to 5.88
↑ z3 xz2 yz2 z(x2-y2) xyz x(x2-3y2) y(3x2-y2), ↓ y(3x2-y2)  0.0005                    0.09      Tb |m| 5.87 to 5.88
↑ x3 y3 z3 x(y2-z2) y(z2-x2) z(x2-y2) xyz, ↓ z(x2-y2)       0.0026                    0.10      Tb |m| 5.87 to 5.88
↑ x3 y3 z3 x(y2-z2) y(z2-x2) z(x2-y2) xyz, ↓ x(y2-z2)       0.0091                    0.08      Tb |m| 5.87 to 5.88
↑ z3 xz2 yz2 z(x2-y2) xyz x(x2-3y2) y(3x2-y2), ↓ xz2        0.0092                    0.08      Tb |m| 5.87 to 5.88
↑ x3 y3 z3 x(y2-z2) y(z2-x2) z(x2-y2) xyz, ↓ z3             0.1989                    0.06      Tb |m| 1.99 to 5.88
↑ x3 y3 z3 x(y2-z2) y(z2-x2) z(x2-y2) xyz, ↓ y(z2-x2)       0.3768                    0.08      Tb |m| 0.00 to 5.88
↑ x3 y3 z3 x(y2-z2) y(z2-x2) z(x2-y2) xyz, ↓ y3             0.5302                    0.00      Tb |m| 1.97 to 5.89

The routes to the ground state at that U, polymorph S12. Each is named for its start, which the run is free to leave. The fillings tried have the nominal charge's count of electrons, or one within an electron of it. Where none of them beat the state that the search began with, an element's lowest filling is that state's
route                          E (eV)         gap (eV)  moments (μB)
lowest of all                  -168678.89916  0.098     Tb |m| 5.87 to 5.89
each element's lowest filling  -168678.87199  0.091     Tb |m| 5.87 to 5.88
Our code's search              -168676.04715  0.098     Tb |m| 0.00 to 5.89
U-ramping                      not converged            none

Unlike fillings after relaxation of the cell and atoms in r²SCAN+U+D4, polymorph S12. The spin orders are calculated on filling 2
state      atoms  volume (Å³ an atom)  space group  E (eV)         gap (eV)  moments (μB)
filling 1  64     12.083               Cm           -168683.83421  0.026     Tb |m| 5.87 to 5.88
filling 2  64     12.082               Cm           -168683.83434  0.028     Tb |m| 5.87 to 5.88

The primitive cell to which the supercells and wavevectors below refer, and its spins, polymorph S12
a =   3.6861  -0.0012  -0.0021  (Å; length 3.686)
b =  -1.8439   3.1941   0.0001  (Å; length 3.688)
c =  -1.8649  -1.0841  65.6874  (Å; length 65.723)
element  fractional position   moment (μB)
Tb       0.7015 0.5653 0.9254  +5.88
Tb       0.9724 0.2064 0.8240  +5.88
Tb       0.6038 0.5220 0.7744  +5.87
Tb       0.0679 0.2486 0.9750  +5.87
Tb       0.5360 0.4881 0.6766  +5.88
Tb       0.7960 0.1227 0.5754  +5.88
Tb       0.4276 0.4397 0.5258  +5.87
Tb       0.9031 0.1716 0.7247  +5.88
Tb       0.3595 0.4057 0.4262  +5.88
Tb       0.6258 0.0393 0.3250  +5.88
Tb       0.2595 0.3557 0.2754  +5.87
Tb       0.7263 0.0891 0.4758  +5.87
Tb       0.1910 0.3205 0.1757  +5.88
Tb       0.1366 0.2837 0.0747  +5.88
Tb       0.7691 0.6000 0.0251  +5.87
Tb       0.5586 0.0043 0.2253  +5.87


The order that is called the lowest from here on, polymorph S12
uuduudddududuuudddudduuudududddu in 200/010/001
By total energy a primitive cell, a run in another supercell lies below it, because the two supercells' parallel starts differ by more than its lead over that run. That can come from their k-meshes, or from a parallel start trapped in a higher state, which would flatter its supercell's orders, so this order may not be the lowest.

Orders of polymorph S12 that are left out of that ranking and of the fit
supercell    spins                             above parallel (meV a primitive cell)  why
101/010/002  uuududduduudddudddduuuuddddddddu  -51.711                                It lies far off the others' fit, as when an f shell's orbitals turn.


Our DFT code, HSE06, polymorph S12, the lowest order, run in supercell 200/010/001
Crystal: 128 atoms, lattice volume = 1546.466 Å³
Magnetization: 0.0000 μB (400.0000 up, 400.0000 down)
Absolute magnetization: 194.5319 μB (∫|ρ↑−ρ↓|, with the PAW one-centre terms)
E sigma→0 (E₀):  -336934.746813 eV

Our DFT code, HSE06, polymorph S12, a rival (uudduduuudududud in 100/010/001), run in supercell 200/010/001
Crystal: 128 atoms, lattice volume = 1546.466 Å³
Magnetization: 23.9915 μB (411.9957 up, 388.0043 down)
Absolute magnetization: 194.4836 μB (∫|ρ↑−ρ↓|, with the PAW one-centre terms)
E sigma→0 (E₀):  -336934.700300 eV




The lowest order after its own relaxation in r²SCAN+U+D4, polymorph S12. A supercell has its own k-mesh, so this energy doesn't compare with the primitive cell's
state         atoms  volume (Å³ an atom)  space group  E (eV)         gap (eV)  moments (μB)
lowest order  128    12.083               P1           -337367.75773  0.08      Tb |m| 5.87 to 5.89



Our DFT code, the run with spin–orbit coupling, polymorph S12. Fully relativistic potentials give this energy a zero of its own.
  R²SCAN+U gives a shell that isn't half full too little orbital moment, in an f shell by several times, so its orbital and total
  moments here are unreliable
Magnetization: |M| = 31.7837 μB,  M = (+31.7837, -0.0196, +0.0004) μB
E sigma→0 (E₀):  -336722.499017 eV
Magnetization: |M| = 31.7831 μB,  M = (+31.7831, -0.0195, +0.0005) μB
E sigma→0 (E₀):  -336722.500190 eV
--- Hubbard shell moments (per corrected site; Tr N in electrons; μ in μ_B) ---
  shell 0 (Tb): Tr N=8.0149  μ_S=(+5.8831, +0.0000, +0.0000)  μ_L=(+0.4028, +0.0006, +0.0001)  μ=(+6.2859, +0.0007, +0.0001)
  shell 1 (Tb): Tr N=8.0154  μ_S=(+5.8826, +0.0000, +0.0000)  μ_L=(+0.4030, +0.0007, +0.0004)  μ=(+6.2856, +0.0007, +0.0004)
  shell 2 (Tb): Tr N=8.0223  μ_S=(-5.8772, -0.0004, -0.0000)  μ_L=(-0.4097, -0.0064, -0.0008)  μ=(-6.2869, -0.0068, -0.0008)
  shell 3 (Tb): Tr N=8.0197  μ_S=(+5.8792, +0.0004, +0.0001)  μ_L=(+0.4094, +0.0046, +0.0004)  μ=(+6.2886, +0.0049, +0.0004)
  shell 4 (Tb): Tr N=8.0254  μ_S=(+5.8737, -0.0002, +0.0001)  μ_L=(+0.4176, -0.0025, +0.0027)  μ=(+6.2913, -0.0027, +0.0028)
  (the other shells' lines are left out)

On the structure relaxed in HSE06+D4, polymorph S12 (128 atoms, P1, 11.869 Å³ an atom). The gaps are between the points of a coarse k-mesh, and so are upper limits
method and order          E (eV)         gap (eV)  net moment (μB)  moments (μB)
HSE06+D4, lowest order    -336956.93313  0.242     0.0              Tb |m| 5.86 to 5.87
HSE06+D4, parallel spins  not converged                             none
before its relaxations r²SCAN+U gave this order next to no gap, so these gaps come from the relaxations, from the exact exchange or from the coarse mesh

The lowest order's own cell after that relaxation, and its moments over 0.3 μB, polymorph S12
a =   1.8339  -3.1785   0.0006  (Å; length 3.670)
b =  -5.5110  -3.1836   0.0009  (Å; length 6.364)
c =   1.8254   1.0764 -65.0516  (Å; length 65.086)
element  fractional position   moment (μB)
Tb       0.2841 0.1494 0.0748  +5.87
Tb       0.7798 0.0138 0.1758  +5.87
Tb       0.2810 0.1973 0.2255  -5.87
Tb       0.2837 0.4661 0.0251  +5.87
Tb       0.2769 0.2332 0.3234  +5.86
Tb       0.7743 0.1016 0.4244  -5.87
Tb       0.2736 0.2855 0.4741  -5.87
Tb       0.7797 0.0475 0.2753  -5.87
Tb       0.2753 0.3201 0.5740  +5.87
Tb       0.7754 0.1869 0.6749  -5.87
Tb       0.2759 0.3697 0.7246  +5.87
Tb       0.7743 0.1365 0.5243  -5.87
Tb       0.2766 0.4040 0.8245  +5.87
Tb       0.2821 0.4321 0.9252  +5.87
Tb       0.2825 0.1157 0.9749  +5.87
Tb       0.7772 0.2200 0.7748  -5.87
Tb       0.7833 0.6492 0.0748  -5.87
Tb       0.2798 0.5138 0.1758  -5.87
Tb       0.7810 0.6974 0.2255  +5.87
Tb       0.7837 0.9660 0.0251  -5.87
Tb       0.7793 0.7332 0.3234  -5.86
Tb       0.2743 0.6016 0.4244  +5.87
Tb       0.7736 0.7855 0.4741  +5.87
Tb       0.2803 0.5475 0.2753  +5.87
Tb       0.7753 0.8201 0.5740  -5.87
Tb       0.2754 0.6869 0.6749  +5.87
Tb       0.7759 0.8697 0.7246  -5.87
Tb       0.2742 0.6365 0.5243  +5.87
Tb       0.7766 0.9040 0.8245  -5.87
Tb       0.7830 0.9324 0.9252  -5.87
Tb       0.7824 0.6159 0.9749  -5.87
Tb       0.2772 0.7200 0.7748  +5.87

Starting structure, polymorph S13, as r²SCAN+rVV10 relaxed it
atoms  volume (Å³ an atom)
48     12.027

Our DFT code, linear response in r²SCAN+U, polymorph S13, in a first state, with U in = Tb 4.0 eV, cell repeated 2×1×1
Crystal: 96 atoms, lattice volume = 1154.588 Å³
The response gave no U.

Mean energy of the shell's filled levels (eV), polymorph S13, and the U at which r²SCAN+U meets HSE06: U in + (HSE06 − at U in) / (at U in + 1 − at U in)
element  measured from                      HSE06  at U in  at U in + 1  U (eV)
Tb       the mean of the filled H s levels  -2.73  -2.907   -3.462       3.68

Our DFT code, linear response in r²SCAN+U, polymorph S13, in the lowest state of the search below, with U in = Tb 3.68 eV, cell repeated 2×1×1
Crystal: 96 atoms, lattice volume = 1154.588 Å³
The response gave no U.

Mean energy of the shell's filled levels (eV), polymorph S13, and the U at which r²SCAN+U meets HSE06: U in + (HSE06 − at U in) / (at U in + 1 − at U in)
element  measured from                      HSE06  at U in  at U in + 1  U (eV)
Tb       the mean of the filled H s levels  -2.73  -2.715   -3.275       3.71

U by element, polymorph S13. The U used comes from the state before the last search, as the mean over that element's sites, and the last column is how far it moves when recalculated in that search's lowest state
element  U used (eV)  from              change (eV)
Tb       3.68         matched to HSE06  0.03

Occupation-matrix control in r²SCAN+U, polymorph S13, Tb with 8 electrons: 11 of 11 starts converged (its two orbital bases give 11 distinct high-spin fillings), and the lowest 10 are listed.
  
start                                                       above lowest (eV an ion)  gap (eV)  moments (μB)
↑ x3 y3 z3 x(y2-z2) y(z2-x2) z(x2-y2) xyz, ↓ y3             0.0000                    0.10      Tb |m| 5.87 to 5.88
↑ z3 xz2 yz2 z(x2-y2) xyz x(x2-3y2) y(3x2-y2), ↓ x(x2-3y2)  0.0000                    0.10      Tb |m| 5.87 to 5.88
↑ x3 y3 z3 x(y2-z2) y(z2-x2) z(x2-y2) xyz, ↓ z3             0.0000                    0.10      Tb |m| 5.87 to 5.88
↑ x3 y3 z3 x(y2-z2) y(z2-x2) z(x2-y2) xyz, ↓ x3             0.0001                    0.10      Tb |m| 5.87 to 5.88
↑ x3 y3 z3 x(y2-z2) y(z2-x2) z(x2-y2) xyz, ↓ z(x2-y2)       0.0025                    0.11      Tb |m| 5.87 to 5.88
↑ x3 y3 z3 x(y2-z2) y(z2-x2) z(x2-y2) xyz, ↓ x(y2-z2)       0.0085                    0.09      Tb |m| 5.87 to 5.88
↑ z3 xz2 yz2 z(x2-y2) xyz x(x2-3y2) y(3x2-y2), ↓ xz2        0.0088                    0.09      Tb |m| 5.87 to 5.88
↑ z3 xz2 yz2 z(x2-y2) xyz x(x2-3y2) y(3x2-y2), ↓ yz2        0.0090                    0.09      Tb |m| 5.87 to 5.88
↑ x3 y3 z3 x(y2-z2) y(z2-x2) z(x2-y2) xyz, ↓ y(z2-x2)       0.0090                    0.09      Tb |m| 5.87 to 5.88
↑ x3 y3 z3 x(y2-z2) y(z2-x2) z(x2-y2) xyz, ↓ xyz            0.0258                    0.11      Tb |m| 5.86 to 5.88

The routes to the ground state at that U, polymorph S13. Each is named for its start, which the run is free to leave. The fillings tried have the nominal charge's count of electrons, or one within an electron of it. Where none of them beat the state that the search began with, an element's lowest filling is that state's
route                          E (eV)         gap (eV)  moments (μB)
lowest of all                  -126509.1136   0.104     Tb |m| 5.87 to 5.88
each element's lowest filling  -126509.11358  0.105     Tb |m| 5.87 to 5.88
Our code's search              not converged            none
U-ramping                      not converged            none

Unlike fillings after relaxation of the cell and atoms in r²SCAN+U+D4, polymorph S13. The spin orders are calculated on filling 2
state      atoms  volume (Å³ an atom)  space group  E (eV)         gap (eV)  moments (μB)
filling 1  48     12.061               Cm           -126512.81695  0.028     Tb |m| 5.87 to 5.88
filling 2  48     12.06                Cm           -126512.81697  0.027     Tb |m| 5.87 to 5.88

The primitive cell to which the supercells and wavevectors below refer, and its spins, polymorph S13
a =   3.6840   0.0013   0.0004  (Å; length 3.684)
b =   1.8429   3.1943  -0.0004  (Å; length 3.688)
c =   1.8087   1.0726  49.2031  (Å; length 49.248)
element  fractional position   moment (μB)
Tb       0.8418 0.8435 0.2333  +5.88
Tb       0.1517 0.1581 0.2974  +5.88
Tb       0.8824 0.8807 0.0984  +5.88
Tb       0.2377 0.2356 0.0322  +5.87
Tb       0.7233 0.7239 0.5651  +5.88
Tb       0.3679 0.3689 0.6313  +5.87
Tb       0.1064 0.1144 0.4301  +5.88
Tb       0.7945 0.8031 0.3639  +5.87
Tb       0.2801 0.2785 0.8991  +5.88
Tb       0.9259 0.9237 0.9653  +5.87
Tb       0.3248 0.3229 0.7644  +5.88
Tb       0.6805 0.6788 0.6982  +5.87


The order that is called the lowest from here on, polymorph S13
uuuuuuduuudddddddduddduu in 110/020/001
By total energy a primitive cell, a run in another supercell lies below it, because the two supercells' parallel starts differ by more than its lead over that run. That can come from their k-meshes, or from a parallel start trapped in a higher state, which would flatter its supercell's orders, so this order may not be the lowest.





Classical Monte Carlo on the fitted couplings, without anisotropy, polymorph S13. Those that aren't determined keep the damped fit's own values. The order parameter m is the root of the spins' share in their strongest wavevector, and the other columns are the largest cell's. χ is from the net moment's mean square with nothing subtracted, so in a cell with a net moment it grows with the cell
T (K)  m, 1536 spins  m, 3456 spins  m, 7776 spins  C (k_B a spin)  χ (μB/T a spin)  net moment / saturation  wavevector
0.559  0.641          0.393          0.470          1.05            0.269            0.001                    0.389 0.611 0.5
0.741  0.559          0.389          0.387          1.07            0.246            0.002                    0.389 0.611 0
0.984  0.544          0.381          0.383          1.23            0.251            0.002                    0.389 0.611 0.5
1.31   0.545          0.367          0.369          1.02            0.239            0.002                    0.389 0.611 0.5
1.73   0.524          0.339          0.349          1.46            0.253            0.002                    0.389 0.611 0
2.14   0.460          0.292          0.329          1.76            0.264            0.003                    0.389 0.611 0
2.84   0.309          0.201          0.147          1.31            0.281            0.003                    0.278 0.611 0.5
3.77   0.257          0.175          0.122          0.80            0.261            0.004                    0.333 0.667 0
5      0.227          0.155          0.108          0.62            0.231            0.004                    0.333 0.667 0.5

Peaks in that Monte Carlo, polymorph S13
spins  peak of m's variance (K)  maximum of smoothed C (K)  its height (k_B a spin)
1536   2.37                      2.47                       1.98
3456   2.27                      2.3                        2.15
7776   1.44                      2.3                        2.42
peak of m's variance for 8 sets of couplings drawn from the fit's errors, each cooled through half as many temperatures, 1536 spins (K): 0.65, 1.65, 0.87, 1.16, 3.27, 2.74, 0.65, 1.01
their standard deviation (K): 0.99
m at the lowest temperature (0.559 K), from the smallest cell to the largest: 0.641, 0.393, 0.470
the largest cell's strongest wavevector at the 14 temperatures below the peak: 0.389 0.611 0.5 at 9; 0.389 0.611 0 at 1; 0.278 0.611 0.5 at 1; 0.278 0.611 0 at 1; others at 2
its highest m there: 0.500, too low to establish an order with one wavevector

The lowest order after its own relaxation in r²SCAN+U+D4, polymorph S13. A supercell has its own k-mesh, so this energy doesn't compare with the primitive cell's
state         atoms  volume (Å³ an atom)  space group  E (eV)         gap (eV)  moments (μB)
lowest order  96     12.064               Cm           -253025.70002  0.095     Tb |m| 5.87 to 5.89



Our DFT code, the run with spin–orbit coupling, polymorph S13. Fully relativistic potentials give this energy a zero of its own.
  R²SCAN+U gives a shell that isn't half full too little orbital moment, in an f shell by several times, so its orbital and total
  moments here are unreliable
Magnetization: |M| = 0.0000 μB,  M = (+0.0000, -0.0000, +0.0000) μB
E sigma→0 (E₀):  -252532.864047 eV
Magnetization: |M| = 0.0000 μB,  M = (-0.0000, -0.0000, +0.0000) μB
E sigma→0 (E₀):  -252532.864053 eV
--- Hubbard shell moments (per corrected site; Tr N in electrons; μ in μ_B) ---
  shell 0 (Tb): Tr N=8.0750  μ_S=(-0.0056, +0.0002, -0.0012)  μ_L=(-0.0020, -0.0048, +0.0080)  μ=(-0.0077, -0.0046, +0.0068)
  shell 1 (Tb): Tr N=8.0189  μ_S=(+5.8792, +0.0001, +0.0004)  μ_L=(+0.4161, +0.0013, +0.0071)  μ=(+6.2953, +0.0014, +0.0076)
  shell 2 (Tb): Tr N=8.0159  μ_S=(-5.8820, +0.0001, -0.0001)  μ_L=(-0.4153, +0.0008, -0.0007)  μ=(-6.2972, +0.0009, -0.0008)
  shell 3 (Tb): Tr N=8.0215  μ_S=(-5.8780, -0.0003, +0.0000)  μ_L=(-0.4094, -0.0049, +0.0005)  μ=(-6.2873, -0.0052, +0.0006)
  shell 4 (Tb): Tr N=8.0154  μ_S=(+5.8825, -0.0001, +0.0001)  μ_L=(+0.4150, -0.0008, +0.0005)  μ=(+6.2974, -0.0009, +0.0006)
  (the other shells' lines are left out)

The calculations on polymorph S13 stopped here
The hybrid's relaxation didn't end.

Starting structure, polymorph S16, from a relaxation in r²SCAN+rVV10 that was later run again
atoms  volume (Å³ an atom)
64     12.078

Our DFT code, linear response in r²SCAN+U, polymorph S16, in a first state, with U in = Tb 4.0 eV, cell repeated 1×1×1
Crystal: 64 atoms, lattice volume = 772.979 Å³
Tb (atom 48 and its equivalents): n₀ = 8.0128, χ₀ = -0.0202 eV⁻¹, χ = -0.0201 eV⁻¹, U = 0.048 eV
Tb (atom 49 and its equivalents): n₀ = 8.0115, χ₀ = -0.0190 eV⁻¹, χ = -0.0190 eV⁻¹, U = -0.043 eV
Tb (atom 50 and its equivalents): n₀ = 8.0148, χ₀ = -0.0225 eV⁻¹, χ = -0.0224 eV⁻¹, U = 0.314 eV
Tb (atom 51 and its equivalents): n₀ = 8.0159, χ₀ = -0.0236 eV⁻¹, χ = -0.0235 eV⁻¹, U = 0.127 eV
Tb (atom 52 and its equivalents): n₀ = 8.0115, χ₀ = -0.0190 eV⁻¹, χ = -0.0190 eV⁻¹, U = -0.043 eV
Tb (atom 53 and its equivalents): n₀ = 8.0115, χ₀ = -0.0190 eV⁻¹, χ = -0.0190 eV⁻¹, U = -0.043 eV
Tb (atom 54 and its equivalents): n₀ = 8.0147, χ₀ = -0.0226 eV⁻¹, χ = -0.0224 eV⁻¹, U = 0.313 eV
Tb (atom 55 and its equivalents): n₀ = 8.0148, χ₀ = -0.0225 eV⁻¹, χ = -0.0224 eV⁻¹, U = 0.312 eV
(the other sites' lines are left out, though they count in each element's mean)

Mean energy of the shell's filled levels (eV), polymorph S16, and the U at which r²SCAN+U meets HSE06: U in + (HSE06 − at U in) / (at U in + 1 − at U in)
element  measured from                      HSE06   at U in  at U in + 1  U (eV)
Tb       the mean of the filled H s levels  -2.723  -2.911   -3.469       3.66

Our DFT code, linear response in r²SCAN+U, polymorph S16, in the lowest state of the search below, with U in = Tb 3.66 eV, cell repeated 1×1×1
Crystal: 64 atoms, lattice volume = 772.979 Å³
Tb (atom 48 and its equivalents): n₀ = 8.0153, χ₀ = -0.0217 eV⁻¹, χ = -0.0216 eV⁻¹, U = 0.115 eV
Tb (atom 49 and its equivalents): n₀ = 8.0138, χ₀ = -0.0203 eV⁻¹, χ = -0.0203 eV⁻¹, U = 0.017 eV
Tb (atom 50 and its equivalents): n₀ = 8.0177, χ₀ = -0.0245 eV⁻¹, χ = -0.0242 eV⁻¹, U = 0.447 eV
Tb (atom 51 and its equivalents): n₀ = 8.0189, χ₀ = -0.0256 eV⁻¹, χ = -0.0254 eV⁻¹, U = 0.270 eV
Tb (atom 52 and its equivalents): n₀ = 8.0137, χ₀ = -0.0203 eV⁻¹, χ = -0.0203 eV⁻¹, U = 0.018 eV
Tb (atom 53 and its equivalents): n₀ = 8.0137, χ₀ = -0.0203 eV⁻¹, χ = -0.0203 eV⁻¹, U = 0.019 eV
Tb (atom 54 and its equivalents): n₀ = 8.0175, χ₀ = -0.0245 eV⁻¹, χ = -0.0242 eV⁻¹, U = 0.447 eV
Tb (atom 55 and its equivalents): n₀ = 8.0177, χ₀ = -0.0245 eV⁻¹, χ = -0.0242 eV⁻¹, U = 0.449 eV
(the other sites' lines are left out, though they count in each element's mean)

Mean energy of the shell's filled levels (eV), polymorph S16, and the U at which r²SCAN+U meets HSE06: U in + (HSE06 − at U in) / (at U in + 1 − at U in)
element  measured from                      HSE06   at U in  at U in + 1  U (eV)
Tb       the mean of the filled H s levels  -2.723  -2.719   -3.279       3.67

U by element, polymorph S16. The U used comes from the state before the last search, as the mean over that element's sites, and the last column is how far it moves when recalculated in that search's lowest state
element  U used (eV)  from              change (eV)
Tb       3.66         matched to HSE06  0.01
